# A search for the first reaction for S135: AgB3PbF12

Its self-consistent runs, the preliminary ones and those for corrections included. Energies and band edges depend on the cutoff and k-points, and different programs and functionals share no zero
| Program | Functional | Cutoff (eV) | Cell | Å³/atom | k-points | Energy (eV) | Pressure (GPa) | Largest force (eV/Å) |
| --- | --- | --- | --- | --- | --- | --- | --- | --- |
| VASP | r2scan+rvv10 (spin) | 500 | Ag4B4F16 | 11.825 | 10 | −209.75626 |  | 0.1112 |
| VASP | r2scan+rvv10 | 600 | Ag4B4F16 | 11.425 | 6 | −209.84286 | −0.030 | 0.0117 |
| VASP | r2scan+rvv10 | 600 | Ag4B4F16 | 11.425 | 24 | −209.84324 | −0.037 | 0.0128 |
| VASP | r2scan+rvv10 (spin) | 500 | Pb1B2F8 | 11.749 | 14 | −125.70027 |  | 0.1200 |
| VASP | r2scan+rvv10 | 600 | Pb1B2F8 | 11.451 | 12 | −125.70890 | 0.091 | 0.0337 |
| VASP | r2scan+rvv10 | 600 | Pb1B2F8 | 11.451 | 48 | −125.70893 | 0.105 | 0.0338 |
| VASP | r2scan+rvv10 (spin) | 500 | Mg4O8 | 9.434 | 8 | −85.56784 |  | 0.1088 |
| VASP | r2scan+rvv10 | 600 | Mg4O8 | 9.289 | 6 | −85.58660 | 0.085 | 0.0065 |
| VASP | r2scan+rvv10 | 600 | Mg4O8 | 9.289 | 22 | −85.58614 | 0.089 | 0.0067 |
| VASP | r2scan+rvv10 (spin) | 500 | Mg1O1 | 9.263 | 16 | −15.89598 |  | 0.0000 |
| VASP | r2scan+rvv10 | 600 | Mg1O1 | 9.173 | 16 | −15.89379 | 0.041 | 0.0000 |
| VASP | r2scan+rvv10 | 600 | Mg1O1 | 9.173 | 47 | −15.89402 | 0.042 | 0.0000 |
| VASP | r2scan+rvv10 (spin) | 500 | Mg12O12 | 9.341 | 7 | −189.66485 |  | 0.0317 |
| VASP | r2scan+rvv10 | 600 | Mg12O12 | 9.227 | 6 | −189.64492 | 0.024 | 0.0032 |
| VASP | r2scan+rvv10 | 600 | Mg12O12 | 9.227 | 14 | −189.64770 | 0.016 | 0.0028 |
| VASP | r2scan+rvv10 (spin) | 500 | Mg8O8 | 9.372 | 8 | −126.07959 |  | 0.0653 |
| VASP | r2scan+rvv10 | 600 | Mg8O8 | 9.251 | 8 | −126.07333 | 0.035 | 0.0068 |
| VASP | r2scan+rvv10 | 600 | Mg8O8 | 9.251 | 21 | −126.07384 | 0.040 | 0.0067 |
| VASP | r2scan+rvv10 (spin) | 500 | Mg2F4 | 10.788 | 20 | −42.61829 |  | 0.0567 |
| VASP | r2scan+rvv10 | 600 | Mg2F4 | 10.663 | 16 | −42.62235 | −0.072 | 0.0026 |
| VASP | r2scan+rvv10 | 600 | Mg2F4 | 10.663 | 63 | −42.62247 | −0.071 | 0.0030 |
| VASP | r2scan+rvv10 (spin) | 500 | Pb1O3B2F2 | 10.619 | 13 | −114.08064 |  | 0.1071 |
| VASP | r2scan+rvv10 | 600 | Pb1O3B2F2 | 10.226 | 13 | −114.11593 | 0.022 | 0.0077 |
| VASP | r2scan+rvv10 | 600 | Pb1O3B2F2 | 10.226 | 44 | −114.11625 | −0.054 | 0.0082 |
| VASP | r2scan+rvv10 (spin) | 500 | Mg2F4 | 10.794 | 15 | −42.63151 |  | 0.0286 |
| VASP | r2scan+rvv10 | 600 | Mg2F4 | 10.663 | 12 | −42.62252 | −0.068 | 0.0003 |
| VASP | r2scan+rvv10 | 600 | Mg2F4 | 10.663 | 42 | −42.62253 | −0.066 | 0.0005 |
| VASP | r2scan+rvv10 (spin) | 500 | B10Pb2O14F6 | 11.303 | 7 | −366.44536 |  | 0.1491 |
| VASP | r2scan+rvv10 | 600 | B10Pb2O14F6 | 10.759 | 5 | −366.56127 | −0.070 | 0.0327 |
| VASP | r2scan+rvv10 | 600 | B10Pb2O14F6 | 10.759 | 18 | −366.56071 | −0.150 | 0.0328 |
| VASP | r2scan+rvv10 (spin) | 500 | Pb4B4O4F12 | 12.193 | 10 | −374.16229 |  | 0.1174 |
| VASP | r2scan+rvv10 | 600 | Pb4B4O4F12 | 11.667 | 7 | −374.22144 | 0.148 | 0.0086 |
| VASP | r2scan+rvv10 | 600 | Pb4B4O4F12 | 11.667 | 37 | −374.22116 | 0.054 | 0.0095 |
